# Tests for magnetic moments: Ge2Bi3Sb3F32

The nominal charges in Ge2Bi3Sb3F32 are Ge +4, Bi +3, Sb +5 and F -1.

Our DFT code, spin-polarised r²SCAN, polymorph F1 (state F1-1), seeded moments: parallel (some lines and columns)
Crystal: 40 atoms, lattice volume = 592.310 Å³
Starting moments: Σ|m| = 40 μB on 40 of 40 sites
SCF iter   1: F=-91247.544217 eV  dr2=2.43e1  M=0.000 μB ∫|m|=5.731 μB
SCF iter   2: F=-91253.862185 eV  dr2=1.03e1  M=0.000 μB ∫|m|=4.212 μB
SCF iter  10: F=-91257.093559 eV  dr2=3.37e-5  M=0.000 μB ∫|m|=0.087 μB
SCF iter  18: F=-91257.093827 eV  dr2=3.00e-11  M=0.000 μB ∫|m|=0.000 μB
SCF converged after 18 iterations
Magnetization: 0.0000 μB (171.0000 up, 171.0000 down)
Absolute magnetization: 0.0000 μB (∫|ρ↑−ρ↓|, with the PAW one-centre terms)
E sigma→0 (E₀):  -91257.093827 eV

Our DFT code, spin-polarised r²SCAN, polymorph F1 (state F1-1), seeded moments: opposed 1 (some lines and columns)
Crystal: 40 atoms, lattice volume = 592.310 Å³
Starting moments: Σ|m| = 40 μB on 40 of 40 sites
SCF iter   1: F=-91246.301374 eV  dr2=2.46e1  M=0.000 μB ∫|m|=6.595 μB
SCF iter   2: F=-91253.345339 eV  dr2=1.03e1  M=0.000 μB ∫|m|=5.043 μB
SCF iter  10: F=-91257.093645 eV  dr2=1.94e-5  M=0.000 μB ∫|m|=0.067 μB
SCF iter  18: F=-91257.093827 eV  dr2=3.40e-11  M=0.000 μB ∫|m|=0.000 μB
SCF converged after 18 iterations
Magnetization: 0.0000 μB (171.0000 up, 171.0000 down)
Absolute magnetization: 0.0000 μB (∫|ρ↑−ρ↓|, with the PAW one-centre terms)
E sigma→0 (E₀):  -91257.093827 eV

Our DFT code, spin-polarised r²SCAN, polymorph F1 (state F1-1), seeded moments: opposed 2 (some lines and columns)
Crystal: 40 atoms, lattice volume = 592.310 Å³
Starting moments: Σ|m| = 40 μB on 40 of 40 sites
SCF iter   1: F=-91246.403513 eV  dr2=2.46e1  M=0.000 μB ∫|m|=6.381 μB
SCF iter   2: F=-91253.400586 eV  dr2=1.03e1  M=0.000 μB ∫|m|=4.870 μB
SCF iter  10: F=-91257.093472 eV  dr2=2.53e-5  M=0.000 μB ∫|m|=0.095 μB
SCF iter  18: F=-91257.093827 eV  dr2=1.55e-11  M=0.000 μB ∫|m|=0.000 μB
SCF converged after 18 iterations
Magnetization: 0.0000 μB (171.0000 up, 171.0000 down)
Absolute magnetization: 0.0000 μB (∫|ρ↑−ρ↓|, with the PAW one-centre terms)
E sigma→0 (E₀):  -91257.093827 eV

Our DFT code, spin-polarised r²SCAN, polymorph S10, seeded moments: parallel (some lines and columns)
Crystal: 40 atoms, lattice volume = 602.408 Å³
Starting moments: Σ|m| = 40 μB on 40 of 40 sites
SCF iter   1: F=-91247.489901 eV  dr2=2.41e1  M=0.000 μB ∫|m|=5.767 μB
SCF iter   2: F=-91253.656715 eV  dr2=1.03e1  M=0.000 μB ∫|m|=4.240 μB
SCF iter  10: F=-91256.837881 eV  dr2=3.43e-5  M=0.000 μB ∫|m|=0.094 μB
SCF iter  18: F=-91256.838184 eV  dr2=2.87e-11  M=0.000 μB ∫|m|=0.000 μB
SCF converged after 18 iterations
Magnetization: 0.0000 μB (171.0000 up, 171.0000 down)
Absolute magnetization: 0.0000 μB (∫|ρ↑−ρ↓|, with the PAW one-centre terms)
E sigma→0 (E₀):  -91256.838184 eV

Our DFT code, spin-polarised r²SCAN, polymorph S10, seeded moments: opposed 1 (some lines and columns)
Crystal: 40 atoms, lattice volume = 602.408 Å³
Starting moments: Σ|m| = 40 μB on 40 of 40 sites
SCF iter   1: F=-91246.335734 eV  dr2=2.44e1  M=0.000 μB ∫|m|=6.709 μB
SCF iter   2: F=-91253.158480 eV  dr2=1.03e1  M=0.000 μB ∫|m|=5.121 μB
SCF iter  10: F=-91256.838059 eV  dr2=1.81e-5  M=0.000 μB ∫|m|=0.054 μB
SCF iter  18: F=-91256.838184 eV  dr2=2.81e-11  M=0.000 μB ∫|m|=0.000 μB
SCF converged after 18 iterations
Magnetization: 0.0000 μB (171.0000 up, 171.0000 down)
Absolute magnetization: 0.0000 μB (∫|ρ↑−ρ↓|, with the PAW one-centre terms)
E sigma→0 (E₀):  -91256.838184 eV

Our DFT code, spin-polarised r²SCAN, polymorph S10, seeded moments: opposed 2 (some lines and columns)
Crystal: 40 atoms, lattice volume = 602.408 Å³
Starting moments: Σ|m| = 40 μB on 40 of 40 sites
SCF iter   1: F=-91246.368913 eV  dr2=2.44e1  M=0.000 μB ∫|m|=6.465 μB
SCF iter   2: F=-91253.182545 eV  dr2=1.03e1  M=0.000 μB ∫|m|=4.933 μB
SCF iter  10: F=-91256.837843 eV  dr2=3.13e-5  M=0.000 μB ∫|m|=0.092 μB
SCF iter  18: F=-91256.838184 eV  dr2=4.49e-11  M=0.000 μB ∫|m|=0.000 μB
SCF converged after 18 iterations
Magnetization: 0.0000 μB (171.0000 up, 171.0000 down)
Absolute magnetization: 0.0000 μB (∫|ρ↑−ρ↓|, with the PAW one-centre terms)
E sigma→0 (E₀):  -91256.838184 eV

Our DFT code, spin-polarised r²SCAN, polymorph S38, seeded moments: parallel (some lines and columns)
Crystal: 40 atoms, lattice volume = 614.900 Å³
Starting moments: Σ|m| = 40 μB on 40 of 40 sites
SCF iter   1: F=-91247.478648 eV  dr2=2.38e1  M=0.000 μB ∫|m|=5.758 μB
SCF iter   2: F=-91253.476339 eV  dr2=1.02e1  M=0.000 μB ∫|m|=4.243 μB
SCF iter  10: F=-91256.597679 eV  dr2=3.57e-5  M=0.000 μB ∫|m|=0.087 μB
SCF iter  18: F=-91256.597946 eV  dr2=5.60e-11  M=0.000 μB ∫|m|=0.000 μB
SCF converged after 18 iterations
Magnetization: 0.0000 μB (171.0000 up, 171.0000 down)
Absolute magnetization: 0.0000 μB (∫|ρ↑−ρ↓|, with the PAW one-centre terms)
E sigma→0 (E₀):  -91256.597946 eV

Our DFT code, spin-polarised r²SCAN, polymorph S38, seeded moments: opposed 1 (some lines and columns)
Crystal: 40 atoms, lattice volume = 614.900 Å³
Starting moments: Σ|m| = 40 μB on 40 of 40 sites
SCF iter   1: F=-91246.320550 eV  dr2=2.41e1  M=0.000 μB ∫|m|=6.617 μB
SCF iter   2: F=-91252.986439 eV  dr2=1.02e1  M=0.000 μB ∫|m|=5.071 μB
SCF iter  10: F=-91256.597556 eV  dr2=3.38e-5  M=0.000 μB ∫|m|=0.101 μB
SCF iter  18: F=-91256.597946 eV  dr2=5.18e-11  M=0.000 μB ∫|m|=0.000 μB
SCF converged after 18 iterations
Magnetization: 0.0000 μB (171.0000 up, 171.0000 down)
Absolute magnetization: 0.0000 μB (∫|ρ↑−ρ↓|, with the PAW one-centre terms)
E sigma→0 (E₀):  -91256.597946 eV

Our DFT code, spin-polarised r²SCAN, polymorph S38, seeded moments: opposed 2 (some lines and columns)
Crystal: 40 atoms, lattice volume = 614.900 Å³
Starting moments: Σ|m| = 40 μB on 40 of 40 sites
SCF iter   1: F=-91246.415437 eV  dr2=2.41e1  M=0.000 μB ∫|m|=6.448 μB
SCF iter   2: F=-91253.039403 eV  dr2=1.02e1  M=0.000 μB ∫|m|=4.922 μB
SCF iter  10: F=-91256.597738 eV  dr2=2.30e-5  M=0.000 μB ∫|m|=0.071 μB
SCF iter  18: F=-91256.597946 eV  dr2=5.33e-11  M=0.000 μB ∫|m|=0.000 μB
SCF converged after 18 iterations
Magnetization: 0.0000 μB (171.0000 up, 171.0000 down)
Absolute magnetization: 0.0000 μB (∫|ρ↑−ρ↓|, with the PAW one-centre terms)
E sigma→0 (E₀):  -91256.597946 eV

Our DFT code, spin-polarised r²SCAN, polymorph S4, seeded moments: parallel (some lines and columns)
Crystal: 40 atoms, lattice volume = 581.708 Å³
Starting moments: Σ|m| = 40 μB on 40 of 40 sites
SCF iter   1: F=-91247.745055 eV  dr2=2.38e1  M=0.000 μB ∫|m|=5.724 μB
SCF iter   2: F=-91253.812030 eV  dr2=1.02e1  M=0.000 μB ∫|m|=4.205 μB
SCF iter   9: F=-91256.971139 eV  dr2=6.56e-5  M=0.000 μB ∫|m|=0.258 μB
SCF iter  17: F=-91256.973304 eV  dr2=4.76e-10  M=0.000 μB ∫|m|=0.000 μB
SCF converged after 17 iterations
Magnetization: 0.0000 μB (171.0000 up, 171.0000 down)
Absolute magnetization: 0.0000 μB (∫|ρ↑−ρ↓|, with the PAW one-centre terms)
E sigma→0 (E₀):  -91256.973304 eV

Our DFT code, spin-polarised r²SCAN, polymorph S4, seeded moments: opposed 1 (some lines and columns)
Crystal: 40 atoms, lattice volume = 581.708 Å³
Starting moments: Σ|m| = 40 μB on 40 of 40 sites
SCF iter   1: F=-91246.513356 eV  dr2=2.41e1  M=0.000 μB ∫|m|=6.631 μB
SCF iter   2: F=-91253.289636 eV  dr2=1.02e1  M=0.000 μB ∫|m|=5.070 μB
SCF iter  10: F=-91256.973035 eV  dr2=3.29e-5  M=0.000 μB ∫|m|=0.080 μB
SCF iter  18: F=-91256.973304 eV  dr2=6.30e-11  M=0.000 μB ∫|m|=0.000 μB
SCF converged after 18 iterations
Magnetization: 0.0000 μB (171.0000 up, 171.0000 down)
Absolute magnetization: 0.0000 μB (∫|ρ↑−ρ↓|, with the PAW one-centre terms)
E sigma→0 (E₀):  -91256.973304 eV

Our DFT code, spin-polarised r²SCAN, polymorph S4, seeded moments: opposed 2 (some lines and columns)
Crystal: 40 atoms, lattice volume = 581.708 Å³
Starting moments: Σ|m| = 40 μB on 40 of 40 sites
SCF iter   1: F=-91246.709942 eV  dr2=2.40e1  M=0.000 μB ∫|m|=6.324 μB
SCF iter   2: F=-91253.373944 eV  dr2=1.02e1  M=0.000 μB ∫|m|=4.825 μB
SCF iter  10: F=-91256.972996 eV  dr2=3.16e-5  M=0.000 μB ∫|m|=0.087 μB
SCF iter  18: F=-91256.973304 eV  dr2=4.65e-11  M=0.000 μB ∫|m|=0.000 μB
SCF converged after 18 iterations
Magnetization: 0.0000 μB (171.0000 up, 171.0000 down)
Absolute magnetization: 0.0000 μB (∫|ρ↑−ρ↓|, with the PAW one-centre terms)
E sigma→0 (E₀):  -91256.973304 eV

Our DFT code, spin-polarised r²SCAN, polymorph F3 (state F3-1), seeded moments: parallel (some lines and columns)
Crystal: 40 atoms, lattice volume = 587.399 Å³
Starting moments: Σ|m| = 40 μB on 40 of 40 sites
SCF iter   1: F=-91247.682174 eV  dr2=2.39e1  M=0.000 μB ∫|m|=5.732 μB
SCF iter   2: F=-91253.748461 eV  dr2=1.02e1  M=0.000 μB ∫|m|=4.217 μB
SCF iter  10: F=-91256.932845 eV  dr2=3.24e-5  M=0.000 μB ∫|m|=0.078 μB
SCF iter  18: F=-91256.933065 eV  dr2=5.50e-11  M=0.000 μB ∫|m|=0.000 μB
SCF converged after 18 iterations
Magnetization: 0.0000 μB (171.0000 up, 171.0000 down)
Absolute magnetization: 0.0000 μB (∫|ρ↑−ρ↓|, with the PAW one-centre terms)
E sigma→0 (E₀):  -91256.933065 eV

Our DFT code, spin-polarised r²SCAN, polymorph F3 (state F3-1), seeded moments: opposed 1 (some lines and columns)
Crystal: 40 atoms, lattice volume = 587.399 Å³
Starting moments: Σ|m| = 40 μB on 40 of 40 sites
SCF iter   1: F=-91246.444450 eV  dr2=2.42e1  M=0.000 μB ∫|m|=6.515 μB
SCF iter   2: F=-91253.229735 eV  dr2=1.02e1  M=0.000 μB ∫|m|=4.989 μB
SCF iter  10: F=-91256.932678 eV  dr2=3.01e-5  M=0.000 μB ∫|m|=0.100 μB
SCF iter  18: F=-91256.933065 eV  dr2=5.02e-11  M=0.000 μB ∫|m|=0.000 μB
SCF converged after 18 iterations
Magnetization: 0.0000 μB (171.0000 up, 171.0000 down)
Absolute magnetization: 0.0000 μB (∫|ρ↑−ρ↓|, with the PAW one-centre terms)
E sigma→0 (E₀):  -91256.933065 eV

Our DFT code, spin-polarised r²SCAN, polymorph F3 (state F3-1), seeded moments: opposed 2 (some lines and columns)
Crystal: 40 atoms, lattice volume = 587.399 Å³
Starting moments: Σ|m| = 40 μB on 40 of 40 sites
SCF iter   1: F=-91246.568179 eV  dr2=2.41e1  M=0.000 μB ∫|m|=6.356 μB
SCF iter   2: F=-91253.285142 eV  dr2=1.02e1  M=0.000 μB ∫|m|=4.855 μB
SCF iter  10: F=-91256.932964 eV  dr2=2.46e-5  M=0.000 μB ∫|m|=0.045 μB
SCF iter  18: F=-91256.933065 eV  dr2=5.14e-11  M=0.000 μB ∫|m|=0.000 μB
SCF converged after 18 iterations
Magnetization: 0.0000 μB (171.0000 up, 171.0000 down)
Absolute magnetization: 0.0000 μB (∫|ρ↑−ρ↓|, with the PAW one-centre terms)
E sigma→0 (E₀):  -91256.933065 eV

Our DFT code, spin-polarised r²SCAN, polymorph S30, seeded moments: parallel (some lines and columns)
Crystal: 40 atoms, lattice volume = 591.997 Å³
Starting moments: Σ|m| = 40 μB on 40 of 40 sites
SCF iter   1: F=-91246.859715 eV  dr2=2.48e1  M=0.000 μB ∫|m|=5.790 μB
SCF iter   2: F=-91253.330828 eV  dr2=1.06e1  M=0.000 μB ∫|m|=4.250 μB
SCF iter  10: F=-91256.668169 eV  dr2=3.29e-5  M=0.000 μB ∫|m|=0.079 μB
SCF iter  18: F=-91256.668393 eV  dr2=3.36e-11  M=0.000 μB ∫|m|=0.000 μB
SCF converged after 18 iterations
Magnetization: 0.0000 μB (171.0000 up, 171.0000 down)
Absolute magnetization: 0.0000 μB (∫|ρ↑−ρ↓|, with the PAW one-centre terms)
E sigma→0 (E₀):  -91256.668393 eV

Our DFT code, spin-polarised r²SCAN, polymorph S30, seeded moments: opposed 1 (some lines and columns)
Crystal: 40 atoms, lattice volume = 591.997 Å³
Starting moments: Σ|m| = 40 μB on 40 of 40 sites
SCF iter   1: F=-91245.582478 eV  dr2=2.51e1  M=0.000 μB ∫|m|=6.739 μB
SCF iter   2: F=-91252.801084 eV  dr2=1.05e1  M=0.000 μB ∫|m|=5.161 μB
SCF iter  10: F=-91256.667994 eV  dr2=3.08e-5  M=0.000 μB ∫|m|=0.101 μB
SCF iter  18: F=-91256.668393 eV  dr2=3.07e-11  M=0.000 μB ∫|m|=0.000 μB
SCF converged after 18 iterations
Magnetization: 0.0000 μB (171.0000 up, 171.0000 down)
Absolute magnetization: 0.0000 μB (∫|ρ↑−ρ↓|, with the PAW one-centre terms)
E sigma→0 (E₀):  -91256.668393 eV

Our DFT code, spin-polarised r²SCAN, polymorph S30, seeded moments: opposed 2 (some lines and columns)
Crystal: 40 atoms, lattice volume = 591.997 Å³
Starting moments: Σ|m| = 40 μB on 40 of 40 sites
SCF iter   1: F=-91245.670458 eV  dr2=2.51e1  M=0.000 μB ∫|m|=6.454 μB
SCF iter   2: F=-91252.848078 eV  dr2=1.06e1  M=0.000 μB ∫|m|=4.929 μB
SCF iter  10: F=-91256.668143 eV  dr2=2.17e-5  M=0.000 μB ∫|m|=0.080 μB
SCF iter  18: F=-91256.668393 eV  dr2=1.92e-11  M=0.000 μB ∫|m|=0.000 μB
SCF converged after 18 iterations
Magnetization: 0.0000 μB (171.0000 up, 171.0000 down)
Absolute magnetization: 0.0000 μB (∫|ρ↑−ρ↓|, with the PAW one-centre terms)
E sigma→0 (E₀):  -91256.668393 eV

Our DFT code, spin-polarised r²SCAN, polymorph S344, seeded moments: parallel (some lines and columns)
Crystal: 40 atoms, lattice volume = 608.437 Å³
Starting moments: Σ|m| = 40 μB on 40 of 40 sites
SCF iter   1: F=-91247.048450 eV  dr2=2.38e1  M=0.000 μB ∫|m|=5.806 μB
SCF iter   2: F=-91253.094931 eV  dr2=1.02e1  M=0.000 μB ∫|m|=4.277 μB
SCF iter  10: F=-91256.219356 eV  dr2=3.39e-5  M=0.000 μB ∫|m|=0.078 μB
SCF iter  18: F=-91256.219578 eV  dr2=5.05e-11  M=0.000 μB ∫|m|=0.000 μB
SCF converged after 18 iterations
Magnetization: 0.0000 μB (171.0000 up, 171.0000 down)
Absolute magnetization: 0.0000 μB (∫|ρ↑−ρ↓|, with the PAW one-centre terms)
E sigma→0 (E₀):  -91256.219578 eV

Our DFT code, spin-polarised r²SCAN, polymorph S344, seeded moments: opposed 1 (some lines and columns)
Crystal: 40 atoms, lattice volume = 608.437 Å³
Starting moments: Σ|m| = 40 μB on 40 of 40 sites
SCF iter   1: F=-91245.806199 eV  dr2=2.41e1  M=0.000 μB ∫|m|=6.721 μB
SCF iter   2: F=-91252.555592 eV  dr2=1.02e1  M=0.000 μB ∫|m|=5.160 μB
SCF iter  10: F=-91256.219179 eV  dr2=3.59e-5  M=0.000 μB ∫|m|=0.100 μB
SCF iter  18: F=-91256.219578 eV  dr2=6.07e-11  M=0.000 μB ∫|m|=0.000 μB
SCF converged after 18 iterations
Magnetization: 0.0000 μB (171.0000 up, 171.0000 down)
Absolute magnetization: 0.0000 μB (∫|ρ↑−ρ↓|, with the PAW one-centre terms)
E sigma→0 (E₀):  -91256.219578 eV

Our DFT code, spin-polarised r²SCAN, polymorph S344, seeded moments: opposed 2 (some lines and columns)
Crystal: 40 atoms, lattice volume = 608.437 Å³
Starting moments: Σ|m| = 40 μB on 40 of 40 sites
SCF iter   1: F=-91245.943629 eV  dr2=2.41e1  M=0.000 μB ∫|m|=6.476 μB
SCF iter   2: F=-91252.628676 eV  dr2=1.02e1  M=0.000 μB ∫|m|=4.951 μB
SCF iter  10: F=-91256.219237 eV  dr2=3.07e-5  M=0.000 μB ∫|m|=0.093 μB
SCF iter  18: F=-91256.219578 eV  dr2=4.17e-11  M=0.000 μB ∫|m|=0.000 μB
SCF converged after 18 iterations
Magnetization: 0.0000 μB (171.0000 up, 171.0000 down)
Absolute magnetization: 0.0000 μB (∫|ρ↑−ρ↓|, with the PAW one-centre terms)
E sigma→0 (E₀):  -91256.219578 eV

Our DFT code, spin-polarised r²SCAN, polymorph S5, seeded moments: parallel (some lines and columns)
Crystal: 40 atoms, lattice volume = 604.806 Å³
Starting moments: Σ|m| = 40 μB on 40 of 40 sites
SCF iter   1: F=-91247.769855 eV  dr2=2.38e1  M=0.000 μB ∫|m|=5.736 μB
SCF iter   2: F=-91253.867445 eV  dr2=1.01e1  M=0.000 μB ∫|m|=4.213 μB
SCF iter  10: F=-91257.011795 eV  dr2=3.59e-5  M=0.000 μB ∫|m|=0.084 μB
SCF iter  18: F=-91257.012047 eV  dr2=4.70e-11  M=0.000 μB ∫|m|=0.000 μB
SCF converged after 18 iterations
Magnetization: 0.0000 μB (171.0000 up, 171.0000 down)
Absolute magnetization: 0.0000 μB (∫|ρ↑−ρ↓|, with the PAW one-centre terms)
E sigma→0 (E₀):  -91257.012047 eV

Our DFT code, spin-polarised r²SCAN, polymorph S5, seeded moments: opposed 1 (some lines and columns)
Crystal: 40 atoms, lattice volume = 604.806 Å³
Starting moments: Σ|m| = 40 μB on 40 of 40 sites
SCF iter   1: F=-91246.514908 eV  dr2=2.41e1  M=0.000 μB ∫|m|=6.594 μB
SCF iter   2: F=-91253.349939 eV  dr2=1.01e1  M=0.000 μB ∫|m|=5.042 μB
SCF iter  10: F=-91257.011702 eV  dr2=2.71e-5  M=0.000 μB ∫|m|=0.094 μB
SCF iter  18: F=-91257.012047 eV  dr2=2.01e-11  M=0.000 μB ∫|m|=0.000 μB
SCF converged after 18 iterations
Magnetization: 0.0000 μB (171.0000 up, 171.0000 down)
Absolute magnetization: 0.0000 μB (∫|ρ↑−ρ↓|, with the PAW one-centre terms)
E sigma→0 (E₀):  -91257.012047 eV

Our DFT code, spin-polarised r²SCAN, polymorph S5, seeded moments: opposed 2 (some lines and columns)
Crystal: 40 atoms, lattice volume = 604.806 Å³
Starting moments: Σ|m| = 40 μB on 40 of 40 sites
SCF iter   1: F=-91246.552782 eV  dr2=2.41e1  M=0.000 μB ∫|m|=6.455 μB
SCF iter   2: F=-91253.376886 eV  dr2=1.01e1  M=0.000 μB ∫|m|=4.922 μB
SCF iter  10: F=-91257.011792 eV  dr2=2.24e-5  M=0.000 μB ∫|m|=0.080 μB
SCF iter  18: F=-91257.012047 eV  dr2=1.65e-11  M=0.000 μB ∫|m|=0.000 μB
SCF converged after 18 iterations
Magnetization: 0.0000 μB (171.0000 up, 171.0000 down)
Absolute magnetization: 0.0000 μB (∫|ρ↑−ρ↓|, with the PAW one-centre terms)
E sigma→0 (E₀):  -91257.012047 eV

Our DFT code, spin-polarised r²SCAN, polymorph S6, seeded moments: parallel (some lines and columns)
Crystal: 40 atoms, lattice volume = 583.782 Å³
Starting moments: Σ|m| = 40 μB on 40 of 40 sites
SCF iter   1: F=-91247.625262 eV  dr2=2.39e1  M=0.000 μB ∫|m|=5.732 μB
SCF iter   2: F=-91253.820770 eV  dr2=1.02e1  M=0.000 μB ∫|m|=4.203 μB
SCF iter   9: F=-91256.976510 eV  dr2=6.04e-5  M=0.000 μB ∫|m|=0.258 μB
SCF iter  17: F=-91256.978670 eV  dr2=4.55e-10  M=0.000 μB ∫|m|=0.000 μB
SCF converged after 17 iterations
Magnetization: 0.0000 μB (171.0000 up, 171.0000 down)
Absolute magnetization: 0.0000 μB (∫|ρ↑−ρ↓|, with the PAW one-centre terms)
E sigma→0 (E₀):  -91256.978670 eV

Our DFT code, spin-polarised r²SCAN, polymorph S6, seeded moments: opposed 1 (some lines and columns)
Crystal: 40 atoms, lattice volume = 583.782 Å³
Starting moments: Σ|m| = 40 μB on 40 of 40 sites
SCF iter   1: F=-91246.322989 eV  dr2=2.42e1  M=0.000 μB ∫|m|=6.652 μB
SCF iter   2: F=-91253.268747 eV  dr2=1.02e1  M=0.000 μB ∫|m|=5.086 μB
SCF iter  10: F=-91256.978297 eV  dr2=3.05e-5  M=0.000 μB ∫|m|=0.097 μB
SCF iter  18: F=-91256.978670 eV  dr2=2.97e-11  M=0.000 μB ∫|m|=0.000 μB
SCF converged after 18 iterations
Magnetization: 0.0000 μB (171.0000 up, 171.0000 down)
Absolute magnetization: 0.0000 μB (∫|ρ↑−ρ↓|, with the PAW one-centre terms)
E sigma→0 (E₀):  -91256.978670 eV

Our DFT code, spin-polarised r²SCAN, polymorph S6, seeded moments: opposed 2 (some lines and columns)
Crystal: 40 atoms, lattice volume = 583.782 Å³
Starting moments: Σ|m| = 40 μB on 40 of 40 sites
SCF iter   1: F=-91246.485487 eV  dr2=2.42e1  M=0.000 μB ∫|m|=6.569 μB
SCF iter   2: F=-91253.334819 eV  dr2=1.02e1  M=0.000 μB ∫|m|=5.007 μB
SCF iter  10: F=-91256.978460 eV  dr2=2.73e-5  M=0.000 μB ∫|m|=0.071 μB
SCF iter  18: F=-91256.978670 eV  dr2=5.31e-11  M=0.000 μB ∫|m|=0.000 μB
SCF converged after 18 iterations
Magnetization: 0.0000 μB (171.0000 up, 171.0000 down)
Absolute magnetization: 0.0000 μB (∫|ρ↑−ρ↓|, with the PAW one-centre terms)
E sigma→0 (E₀):  -91256.978670 eV

Our DFT code, spin-polarised r²SCAN, polymorph S7, seeded moments: parallel (some lines and columns)
Crystal: 40 atoms, lattice volume = 572.326 Å³
Starting moments: Σ|m| = 40 μB on 40 of 40 sites
SCF iter   1: F=-91247.698900 eV  dr2=2.38e1  M=0.000 μB ∫|m|=5.711 μB
SCF iter   2: F=-91253.728414 eV  dr2=1.02e1  M=0.000 μB ∫|m|=4.201 μB
SCF iter  10: F=-91256.893239 eV  dr2=3.68e-5  M=0.000 μB ∫|m|=0.089 μB
SCF iter  18: F=-91256.893522 eV  dr2=4.55e-11  M=0.000 μB ∫|m|=0.000 μB
SCF converged after 18 iterations
Magnetization: 0.0000 μB (171.0000 up, 171.0000 down)
Absolute magnetization: 0.0000 μB (∫|ρ↑−ρ↓|, with the PAW one-centre terms)
E sigma→0 (E₀):  -91256.893522 eV

Our DFT code, spin-polarised r²SCAN, polymorph S7, seeded moments: opposed 1 (some lines and columns)
Crystal: 40 atoms, lattice volume = 572.326 Å³
Starting moments: Σ|m| = 40 μB on 40 of 40 sites
SCF iter   1: F=-91246.560482 eV  dr2=2.40e1  M=0.000 μB ∫|m|=6.464 μB
SCF iter   2: F=-91253.227704 eV  dr2=1.02e1  M=0.000 μB ∫|m|=4.949 μB
SCF iter  10: F=-91256.893188 eV  dr2=3.21e-5  M=0.000 μB ∫|m|=0.092 μB
SCF iter  18: F=-91256.893522 eV  dr2=2.11e-11  M=0.000 μB ∫|m|=0.000 μB
SCF converged after 18 iterations
Magnetization: 0.0000 μB (171.0000 up, 171.0000 down)
Absolute magnetization: 0.0000 μB (∫|ρ↑−ρ↓|, with the PAW one-centre terms)
E sigma→0 (E₀):  -91256.893522 eV

Our DFT code, spin-polarised r²SCAN, polymorph S7, seeded moments: opposed 2 (some lines and columns)
Crystal: 40 atoms, lattice volume = 572.326 Å³
Starting moments: Σ|m| = 40 μB on 40 of 40 sites
SCF iter   1: F=-91246.688190 eV  dr2=2.40e1  M=0.000 μB ∫|m|=6.388 μB
SCF iter   2: F=-91253.286139 eV  dr2=1.02e1  M=0.000 μB ∫|m|=4.871 μB
SCF iter  10: F=-91256.893260 eV  dr2=2.81e-5  M=0.000 μB ∫|m|=0.081 μB
SCF iter  18: F=-91256.893522 eV  dr2=1.85e-11  M=0.000 μB ∫|m|=0.000 μB
SCF converged after 18 iterations
Magnetization: 0.0000 μB (171.0000 up, 171.0000 down)
Absolute magnetization: 0.0000 μB (∫|ρ↑−ρ↓|, with the PAW one-centre terms)
E sigma→0 (E₀):  -91256.893522 eV

Our DFT code, spin-polarised r²SCAN, polymorph S8, seeded moments: parallel (some lines and columns)
Crystal: 40 atoms, lattice volume = 615.887 Å³
Starting moments: Σ|m| = 40 μB on 40 of 40 sites
SCF iter   1: F=-91247.366814 eV  dr2=2.45e1  M=0.000 μB ∫|m|=5.746 μB
SCF iter   2: F=-91253.768727 eV  dr2=1.04e1  M=0.000 μB ∫|m|=4.221 μB
SCF iter  10: F=-91257.026237 eV  dr2=3.31e-5  M=0.000 μB ∫|m|=0.092 μB
SCF iter  18: F=-91257.026528 eV  dr2=1.03e-10  M=0.000 μB ∫|m|=0.000 μB
SCF converged after 18 iterations
Magnetization: 0.0000 μB (171.0000 up, 171.0000 down)
Absolute magnetization: 0.0000 μB (∫|ρ↑−ρ↓|, with the PAW one-centre terms)
E sigma→0 (E₀):  -91257.026528 eV

Our DFT code, spin-polarised r²SCAN, polymorph S8, seeded moments: opposed 1 (some lines and columns)
Crystal: 40 atoms, lattice volume = 615.887 Å³
Starting moments: Σ|m| = 40 μB on 40 of 40 sites
SCF iter   1: F=-91246.072583 eV  dr2=2.48e1  M=0.000 μB ∫|m|=6.647 μB
SCF iter   2: F=-91253.226424 eV  dr2=1.04e1  M=0.000 μB ∫|m|=5.093 μB
SCF iter  10: F=-91257.026386 eV  dr2=2.17e-5  M=0.000 μB ∫|m|=0.056 μB
SCF iter  18: F=-91257.026528 eV  dr2=8.09e-11  M=0.000 μB ∫|m|=0.000 μB
SCF converged after 18 iterations
Magnetization: 0.0000 μB (171.0000 up, 171.0000 down)
Absolute magnetization: 0.0000 μB (∫|ρ↑−ρ↓|, with the PAW one-centre terms)
E sigma→0 (E₀):  -91257.026528 eV

Our DFT code, spin-polarised r²SCAN, polymorph S8, seeded moments: opposed 2 (some lines and columns)
Crystal: 40 atoms, lattice volume = 615.887 Å³
Starting moments: Σ|m| = 40 μB on 40 of 40 sites
SCF iter   1: F=-91246.193624 eV  dr2=2.48e1  M=0.000 μB ∫|m|=6.466 μB
SCF iter   2: F=-91253.281087 eV  dr2=1.04e1  M=0.000 μB ∫|m|=4.938 μB
SCF iter  10: F=-91257.026200 eV  dr2=2.65e-5  M=0.000 μB ∫|m|=0.092 μB
SCF iter  18: F=-91257.026528 eV  dr2=7.53e-11  M=0.000 μB ∫|m|=0.000 μB
SCF converged after 18 iterations
Magnetization: 0.0000 μB (171.0000 up, 171.0000 down)
Absolute magnetization: 0.0000 μB (∫|ρ↑−ρ↓|, with the PAW one-centre terms)
E sigma→0 (E₀):  -91257.026528 eV
